# A swap for F2-1: TiSi3PbSe9

Its self-consistent runs, the preliminary ones and those for corrections included. Energies and band edges depend on the cutoff and k-points, and different programs and functionals share no zero. A gap that is reported also takes in k-points off these meshes
| Program | Functional | Cutoff (eV) | Cell | Å³/atom | k-points | Energy (eV) | Band edges on its mesh (eV) | Pressure (GPa) | Largest force (eV/Å) |
| --- | --- | --- | --- | --- | --- | --- | --- | --- | --- |
| Our DFT code | r2scan+rvv10 | 500 | Pb4Ti4Si12Se36 | 26.591 | 5 | −262549.63234 | 6.0089 6.8569 | −0.054 | 0.0220 |
| Our DFT code | r2scan+rvv10 | 500 | Pb4Ti4Si12Se36 | 26.512 | 10 | −262549.63658 | 6.0537 6.8892 | −0.001 | 0.0016 |
| Our DFT code | r2scan+rvv10 | 500 | Pb4Ti4Si12Se36 | 26.512 | 20 | −262549.63538 | 6.0561 6.8883 | −0.000 | 0.0015 |
| Our DFT code | r2scan+rvv10 | 500 | Pb4Ti4Si12Se36 | 26.512 | 19 | −262549.63509 | 6.0561 6.8888 | −0.000 | 0.0014 |
| Our DFT code | r2scan+rvv10 | 500 | Pb8Ti8Si24Se72 | 26.512 | 3 | −525098.31011 | 6.0828 6.9082 | 0.056 | 0.0205 |
| Our DFT code | r2scan+rvv10 (spin) | 500 | Pb8Ti8Si24Se72 | 26.512 | 3 | −525098.31011 | 6.0828 6.9082 | 0.056 | 0.0205 |
| Our DFT code | r2scan+rvv10 | 500 | Pb8Ti8Si24Se72 | 26.512 | 3 | −525098.07527 | 6.0538 6.9144 | 0.088 | 0.0151 |
| Our DFT code | r2scan+rvv10 (spin) | 500 | Pb8Ti8Si24Se72 | 26.512 | 3 | −525098.07527 | 6.0538 6.9144 | 0.088 | 0.0151 |
| Our DFT code | r2scan+rvv10 | 500 | Ti8Pb8Si24Se72 | 26.512 | 3 | −525098.04704 | 6.0262 6.8516 | 0.024 | 0.0162 |
| Our DFT code | r2scan+rvv10 (spin) | 500 | Ti8Pb8Si24Se72 | 26.512 | 3 | −525098.04704 | 6.0262 6.8516 | 0.024 | 0.0161 |
| Our DFT code | r2scan+rvv10 | 500 | Pb4Ti4Si12Se36 | 26.512 | 20 | −262549.63510 | 6.0561 6.8883 | −0.000 | 0.0015 |
| Our DFT code | r2scan+rvv10 | 500 | Pb4Ti4Si12Se36 | 26.512 | 11 | −262549.63468 | 6.0535 6.8879 |  |  |
| Our DFT code | r2scan+rvv10 | 500 | Pb4Ti4Si12Se36 | 26.512 | 6 | −262549.62884 | 6.0533 6.8872 | 0.001 | 0.0085 |
| Our DFT code | r2scan+rvv10 | 500 | Pb8Ti8Si24Se72 | 26.512 | 10 | −525098.31846 | 6.0974 6.9091 | 0.055 | 0.0204 |
| Our DFT code | r2scan+rvv10 | 500 | Pb8Ti8Si24Se72 | 26.512 | 3 | −525099.25762 | 6.0502 6.8858 | 0.002 | 0.0093 |
